# Phonons of AgCl in DFT: K2Tl2Ag2Sn9Au3Cl27

Calculated with VASP (r²SCAN+rVV10) and phonopy.

## The displacements

| Run | Atom | Displacement (Å) | Energy above the undisplaced cell (meV) | Restoring force over displacement (eV/Å²) | Electronic steps |
| --- | --- | --- | --- | --- | --- |
| 1 | Cl 1 | −0.0053 −0.0107 −0.0160 | 0.56 | 2.830 | 10 |
| 2 | Ag 21 | −0.0053 −0.0107 −0.0160 | 0.46 | 2.325 | 10 |
| 3 | Cl 1 | 0.0053 0.0107 0.0160 | 0.56 | 2.829 | 10 |
| 4 | Ag 21 | 0.0053 0.0107 0.0160 | 0.46 | 2.319 | 11 |

## The run that the report quotes

```
DAV:   4    -0.516616065194E+03    0.20978E-02   -0.36585E-02  6840   0.135E+00    0.308E-01
DAV:   5    -0.516615292177E+03    0.77302E-03   -0.63329E-03  7616   0.491E-01    0.794E-02
DAV:   6    -0.516615278190E+03    0.13987E-04   -0.57926E-04  8376   0.927E-02    0.388E-02
DAV:   7    -0.516615321975E+03   -0.43786E-04   -0.14021E-04  6544   0.426E-02    0.196E-02
DAV:   8    -0.516615312463E+03    0.95125E-05   -0.20067E-05  6448   0.282E-02    0.101E-02
DAV:   9    -0.516615316207E+03   -0.37442E-05   -0.13293E-06  3008   0.483E-03    0.415E-03
DAV:  10    -0.516615316999E+03   -0.79162E-06   -0.10450E-06  2728   0.483E-03
   1 F= -.51661532E+03 E0= -.51661532E+03  d E =-.404963E-34
```

```
  FREE ENERGIE OF THE ION-ELECTRON SYSTEM (eV)
  ---------------------------------------------------
  free  energy   TOTEN  =      -516.61531700 eV

  energy  without entropy=     -516.61531700  energy(sigma->0) =     -516.61531700
 POSITION                                       TOTAL-FORCE (eV/Angst)
 -----------------------------------------------------------------------------------
     -0.00535     -0.01069     -0.01604         0.015185      0.029928      0.045574
     -2.75154    -13.75771     -5.50308        -0.000148     -0.008740     -0.007726
     -2.75154    -11.00616     -2.75154        -0.007638      0.000061     -0.006178
     -2.75154     -8.25462     -0.00000         0.003577     -0.000177      0.000745
     -5.50308    -11.00616     -5.50308         0.000620      0.000117      0.000457
     -5.50308     -8.25462     -2.75154        -0.000215      0.000050     -0.000594
     -0.00000     -5.50308     -5.50308        -0.007427      0.000013     -0.006140
      0.00000     -2.75154     -2.75154        -0.000092     -0.009025     -0.007972
      2.75154     -5.50308     -2.75154         0.000652      0.000121      0.000475
      0.00000     -8.25462     -8.25462         0.003589     -0.000104      0.000734
      0.00000    -13.75771     -8.25462        -0.005417     -0.003871      0.001182
     -0.00000    -11.00616     -5.50308        -0.000195      0.000174      0.000818
      0.00000     -8.25462     -2.75154         0.000408      0.004860      0.001128
      0.00000     -5.50308     -0.00000         0.000539      0.001757      0.001492
     -2.75154     -8.25462     -5.50308         0.000417      0.004856      0.001126
     -2.75154     -5.50308     -2.75154        -0.000239      0.000135      0.000700
     -5.50308     -5.50308     -0.00000         0.005254      0.000070     -0.000776
      2.75154    -11.00616     -8.25462         0.005158      0.000057     -0.000826
      2.75154     -8.25462     -5.50308        -0.000227      0.000049     -0.000592
     -2.75154     -2.75154     -0.00000        -0.005470     -0.003861      0.001225
     -8.25462     -8.25462     -2.75154         0.001325      0.000756      0.002208
      0.00000    -11.00616     -2.75154         0.000405      0.000438     -0.017416
     -0.00000     -8.25462     -0.00000         0.000031     -0.010760      0.000508
     -2.75154    -11.00616     -5.50308        -0.000008      0.000812      0.000938
     -2.75154     -8.25462     -2.75154         0.000171     -0.000628      0.000017
     -2.75154     -5.50308     -0.00000        -0.000745      0.001026     -0.000142
     -5.50308     -8.25462     -0.00000        -0.001409      0.000605      0.000226
     -8.25462    -11.00616     -5.50308        -0.005564      0.000269      0.000489
      2.75154     -8.25462     -8.25462        -0.001497      0.000592      0.000127
      2.75154     -5.50308     -5.50308         0.002017      0.000076      0.000099
     -5.50308     -5.50308     -2.75154         0.000154      0.000054      0.001055
      2.75154     -8.25462     -2.75154         0.000664     -0.000449     -0.000662
      0.00000    -11.00616     -8.25462        -0.000670      0.000855     -0.000131
     -0.00000     -8.25462     -5.50308         0.000353     -0.000689     -0.000019
      0.00000     -5.50308     -2.75154        -0.000107      0.000997      0.000950
      0.00000     -2.75154     -0.00000         0.000141     -0.011445      0.000586
     -5.50308     -8.25462     -5.50308         0.000682     -0.000508     -0.000544
      5.50308     -8.25462     -5.50308         0.001112      0.000838      0.002066
      5.50308     -5.50308     -2.75154        -0.005686      0.000435      0.000567
     -2.75154     -5.50308     -5.50308         0.000299      0.000256     -0.015774
 -----------------------------------------------------------------------------------
    total drift:                               -0.000206     -0.000810     -0.000190
```

## Frequencies at the wave vectors that the supercell holds, in THz

(−0.100, 0.200, 0.300): 0.81 1.36 2.48 3.90 4.65 5.49

(0.500, 0.000, 0.500): 0.86 0.86 1.47 4.86 4.86 5.92

(−0.200, 0.400, −0.400): 1.11 1.62 2.29 4.02 5.18 5.59

(0.250, −0.500, −0.250): 1.22 1.22 2.38 4.35 5.43 5.43

(0.150, −0.300, 0.050): 1.27 2.00 2.43 2.87 3.95 5.89

Further known sources of error: the phonons' missing dipole–dipole term.
